# Local structure and the atoms' vibrations: Sn5PbCO4, polymorph S105

The nominal charges in Sn5PbCO4 are Sn +2, Pb +2, C -4 and O -2.

Local structure and the atoms' vibrations of polymorph S105: near contacts, from the learned potential's harmonic phonons
| Pair | Contacts in the primitive cell | Mean length (Å) | Static variance (Å²) | Thermal σ² at 20 K (Å²) | At 300 K | Range of lengths (Å) | Range of σ² at 300 K |
| --- | --- | --- | --- | --- | --- | --- | --- |
| C–O | 12 | 1.286 | 0.0006 | 0.0018 | 0.0019 | 1.253 to 1.344 | 0.0017 to 0.0023 |
| Sn–O | 29 | 2.226 | 0.0195 | 0.0036 | 0.0085 | 2.035 to 2.545 | 0.0030 to 0.0254 |
| Pb–O | 4 | 3.287 | 0.0043 | 0.0063 | 0.0374 | 3.232 to 3.396 | 0.0326 to 0.0430 |
| Sn–Pb | 21 | 3.194 | 0.0039 | 0.0030 | 0.0184 | 3.057 to 3.342 | 0.0096 to 0.0308 |
| Pb–Pb from 3.69 Å | 2 | 3.700 | 0.0000 | 0.0052 | 0.0531 | 3.695 to 3.705 | 0.0523 to 0.0539 |
| Pb–Pb from 4.24 Å | 1 | 4.238 | 0.0000 | 0.0061 | 0.0663 | 4.238 to 4.238 | 0.0663 to 0.0663 |
| Pb–Pb from 4.52 Å | 1 | 4.522 | 0.0000 | 0.0054 | 0.0568 | 4.522 to 4.522 | 0.0568 to 0.0568 |

The atoms' vibrations in S105, where β is the reduced partition function ratio for a nominal isotope one unit heavier than the element's mean mass
| Element | Kinetic energy at 300 K (meV) | Mean force constant (N/m) | 1000 ln β per mass unit at 300 K | At 600 K |
| --- | --- | --- | --- | --- |
| C | 98.46 | 872 | 177.44 | 58.58 |
| O | 58.43 | 326 | 44.71 | 13.37 |
| Sn | 39.78 | 97 | 0.32 | 0.08 |
| Pb | 39.04 | 42 | 0.05 | 0.01 |

Limits and warnings
The motion is harmonic, so the peaks are symmetric. These values have no error bar of their own.
For these phonons DFT's structure of S105 was relaxed afresh in the learned potential, which changed it by −0.7% in volume and up to 0.31 Å in an atom's place. The phonons are those of the result, which can differ from the search's structure too.
With the force constants interpolated between the supercell's own wave vectors, S105 has imaginary modes down to 0.11i THz, which are left out of any sum that meets them. At q = (−1/8, 1/16, 1/8) in the conventional cell's reciprocal axes, interpolation gives 0.11i THz, and a supercell that holds that wave vector gives 0.14 THz. So that mode is an artefact of the interpolation.
In S105 53% of the rms force at 600 K isn't harmonic, so its values at that temperature and above are rough.
For Pb in S105 44% of the rms force isn't harmonic at 300 K, so that element's motion is rough from there.
No separate long-range electric term is added to the phonons, so the splitting of longitudinal from transverse optical modes is missing at Γ and rough near it.
A shell ends at the widest gap in its distances that begins within 1.35 times the shortest. For loose contacts a small change of structure can move that end far, so their counts and means can't be compared between polymorphs. The Pb–O contacts stop at 3.396 Å, and the next is at 4.061 Å.

Wall time and hardware
The phonons, the pair distributions and the neutron spectra together, in the learned potential, for S105 (44 atoms in the cell): 47 s on one H100 and 20 CPU cores, both shared with up to five other calculations.
